# Phonons of S6 in DFT: PtPb3Cl10

Calculated with VASP (r²SCAN+rVV10) and phonopy.

## The displacements

| Run | Atom | Displacement (Å) | Energy above the undisplaced cell (meV) | Restoring force over displacement (eV/Å²) | Electronic steps |
| --- | --- | --- | --- | --- | --- |
| 1 | Cl 1 | 0.0161 −0.0118 0.0000 | 0.51 | 2.422 | 10 |
| 2 | Cl 1 | 0.0161 0.0118 0.0000 | 0.70 | 3.407 | 10 |
| 3 | Cl 1 | 0.0025 −0.0109 0.0166 | 1.80 | 8.984 | 11 |
| 4 | Cl 2 | 0.0161 −0.0118 0.0000 | 1.13 | 5.546 | 10 |
| 5 | Cl 2 | 0.0161 0.0118 0.0000 | 2.43 | 11.471 | 11 |
| 6 | Cl 2 | 0.0025 −0.0109 0.0166 | 0.58 | 2.991 | 12 |
| 7 | Cl 3 | 0.0161 −0.0118 0.0000 | 0.35 | 2.352 | 14 |
| 8 | Cl 3 | 0.0161 0.0118 0.0000 | 0.53 | 2.920 | 10 |
| 9 | Cl 3 | 0.0025 −0.0109 0.0166 | 0.94 | 4.334 | 15 |
| 10 | Cl 5 | 0.0161 −0.0118 0.0000 | 0.77 | 3.739 | 10 |
| 11 | Cl 5 | 0.0161 0.0118 0.0000 | 0.46 | 2.581 | 10 |
| 12 | Cl 5 | 0.0025 −0.0109 0.0166 | 2.19 | 10.259 | 15 |
| 13 | Cl 6 | 0.0161 −0.0118 0.0000 | 1.25 | 5.682 | 10 |
| 14 | Cl 6 | 0.0161 0.0118 0.0000 | 2.17 | 10.605 | 10 |
| 15 | Cl 6 | 0.0025 −0.0109 0.0166 | 0.50 | 2.591 | 10 |
| 16 | Cl 9 | 0.0161 −0.0118 0.0000 | 1.94 | 9.143 | 11 |
| 17 | Cl 9 | 0.0161 0.0118 0.0000 | 0.96 | 4.143 | 10 |
| 18 | Cl 9 | 0.0025 −0.0109 0.0166 | 1.31 | 6.328 | 10 |
| 19 | Cl 11 | 0.0161 −0.0118 0.0000 | 0.53 | 3.031 | 10 |
| 20 | Cl 11 | 0.0161 0.0118 0.0000 | 1.73 | 8.542 | 14 |
| 21 | Cl 11 | 0.0025 −0.0109 0.0166 | 0.87 | 5.027 | 10 |
| 22 | Cl 13 | 0.0161 −0.0118 0.0000 | 0.58 | 2.340 | 10 |
| 23 | Cl 13 | 0.0161 0.0118 0.0000 | 0.83 | 3.324 | 10 |
| 24 | Cl 13 | 0.0025 −0.0109 0.0166 | 0.19 | 1.049 | 10 |
| 25 | Cl 17 | 0.0161 −0.0118 0.0000 | 0.87 | 3.636 | 10 |
| 26 | Cl 17 | 0.0161 0.0118 0.0000 | 0.37 | 2.514 | 10 |
| 27 | Cl 17 | 0.0025 −0.0109 0.0166 | 0.94 | 4.074 | 10 |
| 28 | Cl 19 | 0.0161 −0.0118 0.0000 | 0.56 | 2.334 | 14 |
| 29 | Cl 19 | 0.0161 0.0118 0.0000 | 0.60 | 3.545 | 12 |
| 30 | Cl 19 | 0.0025 −0.0109 0.0166 | 0.13 | 1.399 | 10 |
| 31 | Pt 21 | 0.0161 −0.0118 0.0000 | 5.14 | 26.003 | 14 |
| 32 | Pt 21 | 0.0161 0.0118 0.0000 | 5.23 | 26.602 | 10 |
| 33 | Pt 21 | 0.0025 −0.0109 0.0166 | 5.19 | 26.035 | 14 |
| 34 | Pb 23 | 0.0161 −0.0118 0.0000 | 0.40 | 2.716 | 10 |
| 35 | Pb 23 | 0.0161 0.0118 0.0000 | 0.64 | 3.697 | 11 |
| 36 | Pb 23 | 0.0025 −0.0109 0.0166 | 0.75 | 3.507 | 10 |
| 37 | Pb 25 | 0.0161 −0.0118 0.0000 | 0.52 | 3.725 | 10 |
| 38 | Pb 25 | 0.0161 0.0118 0.0000 | 0.42 | 2.620 | 10 |
| 39 | Pb 25 | 0.0025 −0.0109 0.0166 | 0.63 | 2.845 | 10 |
| 40 | Pb 27 | 0.0161 −0.0118 0.0000 | 1.36 | 5.296 | 14 |
| 41 | Pb 27 | 0.0161 0.0118 0.0000 | 0.60 | 3.074 | 10 |
| 42 | Pb 27 | 0.0025 −0.0109 0.0166 | 0.98 | 4.001 | 15 |
| 43 | Cl 1 | −0.0161 0.0118 −0.0000 | 0.48 | 2.486 | 10 |
| 44 | Cl 1 | −0.0161 −0.0118 −0.0000 | 0.67 | 3.377 | 10 |
| 45 | Cl 1 | −0.0025 0.0109 −0.0166 | 1.71 | 8.483 | 11 |
| 46 | Cl 2 | −0.0161 0.0118 −0.0000 | 1.14 | 5.706 | 10 |
| 47 | Cl 2 | −0.0161 −0.0118 −0.0000 | 2.33 | 12.317 | 14 |
| 48 | Cl 2 | −0.0025 0.0109 −0.0166 | 0.62 | 2.912 | 14 |
| 49 | Cl 3 | −0.0161 0.0118 −0.0000 | 0.59 | 2.302 | 12 |
| 50 | Cl 3 | −0.0161 −0.0118 −0.0000 | 0.66 | 2.939 | 14 |
| 51 | Cl 3 | −0.0025 0.0109 −0.0166 | 0.77 | 4.184 | 14 |
| 52 | Cl 5 | −0.0161 0.0118 −0.0000 | 0.72 | 3.625 | 14 |
| 53 | Cl 5 | −0.0161 −0.0118 −0.0000 | 0.59 | 2.582 | 10 |
| 54 | Cl 5 | −0.0025 0.0109 −0.0166 | 2.06 | 10.971 | 14 |
| 55 | Cl 6 | −0.0161 0.0118 −0.0000 | 1.02 | 5.611 | 10 |
| 56 | Cl 6 | −0.0161 −0.0118 −0.0000 | 1.94 | 9.845 | 14 |
| 57 | Cl 6 | −0.0025 0.0109 −0.0166 | 0.54 | 2.531 | 14 |
| 58 | Cl 9 | −0.0161 0.0118 −0.0000 | 1.82 | 9.643 | 10 |
| 59 | Cl 9 | −0.0161 −0.0118 −0.0000 | 0.73 | 4.233 | 11 |
| 60 | Cl 9 | −0.0025 0.0109 −0.0166 | 1.26 | 6.434 | 10 |
| 61 | Cl 11 | −0.0161 0.0118 −0.0000 | 0.69 | 2.977 | 10 |
| 62 | Cl 11 | −0.0161 −0.0118 −0.0000 | 1.61 | 8.087 | 10 |
| 63 | Cl 11 | −0.0025 0.0109 −0.0166 | 1.16 | 5.087 | 10 |
| 64 | Cl 13 | −0.0161 0.0118 −0.0000 | 0.34 | 2.235 | 12 |
| 65 | Cl 13 | −0.0161 −0.0118 −0.0000 | 0.52 | 3.360 | 10 |
| 66 | Cl 13 | −0.0025 0.0109 −0.0166 | 0.23 | 0.992 | 10 |
| 67 | Cl 17 | −0.0161 0.0118 −0.0000 | 0.55 | 3.434 | 10 |
| 68 | Cl 17 | −0.0161 −0.0118 −0.0000 | 0.64 | 2.474 | 15 |
| 69 | Cl 17 | −0.0025 0.0109 −0.0166 | 0.72 | 4.127 | 15 |
| 70 | Cl 19 | −0.0161 0.0118 −0.0000 | 0.38 | 2.292 | 10 |
| 71 | Cl 19 | −0.0161 −0.0118 −0.0000 | 0.88 | 3.780 | 15 |
| 72 | Cl 19 | −0.0025 0.0109 −0.0166 | 0.44 | 1.408 | 10 |
| 73 | Pt 21 | −0.0161 0.0118 −0.0000 | 5.25 | 25.826 | 10 |
| 74 | Pt 21 | −0.0161 −0.0118 −0.0000 | 5.41 | 26.579 | 15 |
| 75 | Pt 21 | −0.0025 0.0109 −0.0166 | 5.23 | 25.999 | 14 |
| 76 | Pb 23 | −0.0161 0.0118 −0.0000 | 0.68 | 2.668 | 10 |
| 77 | Pb 23 | −0.0161 −0.0118 −0.0000 | 0.87 | 3.792 | 10 |
| 78 | Pb 23 | −0.0025 0.0109 −0.0166 | 0.63 | 3.353 | 12 |
| 79 | Pb 25 | −0.0161 0.0118 −0.0000 | 1.05 | 4.063 | 10 |
| 80 | Pb 25 | −0.0161 −0.0118 −0.0000 | 0.65 | 2.647 | 15 |
| 81 | Pb 25 | −0.0025 0.0109 −0.0166 | 0.55 | 2.972 | 10 |
| 82 | Pb 27 | −0.0161 0.0118 −0.0000 | 0.74 | 5.115 | 14 |
| 83 | Pb 27 | −0.0161 −0.0118 −0.0000 | 0.65 | 3.183 | 12 |
| 84 | Pb 27 | −0.0025 0.0109 −0.0166 | 0.61 | 3.850 | 10 |

## The run that the report quotes

```
DAV:   8    -0.582683178008E+03   -0.27542E-04   -0.10347E-04  3408   0.364E-02    0.127E-01
DAV:   9    -0.582683179726E+03   -0.17181E-05   -0.41904E-05  3728   0.299E-02    0.122E-01
DAV:  10    -0.582683167442E+03    0.12284E-04   -0.79131E-06  3032   0.137E-02    0.934E-02
DAV:  11    -0.582683164758E+03    0.26847E-05   -0.83543E-06  3008   0.837E-03    0.667E-02
DAV:  12    -0.582683163646E+03    0.11117E-05   -0.45955E-07  1600   0.432E-03    0.552E-02
DAV:  13    -0.582683160773E+03    0.28730E-05   -0.66747E-06  3248   0.124E-02    0.769E-03
DAV:  14    -0.582683160922E+03   -0.14890E-06   -0.11381E-06  1600   0.638E-03
   1 F= -.58268316E+03 E0= -.58268316E+03  d E =-.350143E-38
```

```
  FREE ENERGIE OF THE ION-ELECTRON SYSTEM (eV)
  ---------------------------------------------------
  free  energy   TOTEN  =      -582.68316092 eV

  energy  without entropy=     -582.68316092  energy(sigma->0) =     -582.68316092
 POSITION                                       TOTAL-FORCE (eV/Angst)
 -----------------------------------------------------------------------------------
     10.73710      1.92198      0.83024        -0.002015      0.000321      0.000914
     10.12515     -1.01996      7.09368        -0.027775     -0.032327      0.038217
      8.74028     -7.11722      6.85570         0.007753      0.002438     -0.008441
     11.93008     -4.16196      2.56904         0.004500      0.002511     -0.009384
      3.75381     -4.09587      5.41441         0.001681      0.001154     -0.001625
      5.75488     -2.46928      7.80792        -0.023013     -0.028911      0.036103
      5.62001     -4.61963      2.79701        -0.002307      0.002721      0.000143
      6.94362      4.09587      1.12774         0.017728     -0.018082      0.164287
      8.68970     -3.88573      7.44824         0.030199     -0.105908      0.036798
      4.18456     -1.75387      3.15157        -0.007977      0.001965     -0.002052
     10.44378     -0.53958      3.00386         0.001804     -0.004874      0.004356
     14.94892     -5.10001      7.30053         0.028182     -0.081552      0.043134
     13.41182     -2.13945      4.98999        -0.008022      0.001830      0.001228
      8.90669     -3.50015      0.69333        -0.007690      0.001305      0.001243
      7.54729     -1.92198      5.11691         0.018222     -0.014359      0.114439
      8.94468      2.46929      3.52125        -0.003851     -0.001709      0.003556
      5.57103     -6.13796      8.19319         0.000881      0.013585      0.003034
      8.76085     -5.14123      3.90652        -0.000878     -0.014267      0.001043
      7.31616     -0.40998      1.69642         0.005441      0.012676      0.014843
     11.82129     -5.22961      5.99308        -0.001699     -0.009331      0.016715
      7.93323     -1.70304      7.44499        -0.060797      0.281173     -0.432722
      3.42555     -3.94745      3.13174         0.003295     -0.001675     -0.000506
      6.54057     -5.16154      5.73880         0.002843     -0.001149     -0.010705
      2.03544     -0.47806      1.44214         0.022399      0.006790     -0.006887
      6.44764      0.85899      4.24681         0.017302     -0.018087      0.001527
     10.95278     -6.49858      8.54348         0.007927      0.006068     -0.003832
     10.57853     -3.12815      4.76260        -0.012734      0.018927     -0.001984
      6.07339     -2.51144      0.46593        -0.011397     -0.021232     -0.003440
 -----------------------------------------------------------------------------------
    total drift:                               -0.000049     -0.000490     -0.001492
```

## Frequencies at the wave vectors that the supercell holds, in THz

Further known sources of error: the phonons' missing dipole–dipole term.
